# A shear to the peak of the stress for S3: Ba3Ta4Ga13

Its self-consistent runs, the preliminary ones and those for corrections included. Energies and band edges depend on the cutoff and k-points, and different programs and functionals share no zero
| Program | Functional | Cutoff (eV) | Cell | Å³/atom | k-points | Energy (eV) | Pressure (GPa) | Largest force (eV/Å) |
| --- | --- | --- | --- | --- | --- | --- | --- | --- |
| Our DFT code | r2scan+rvv10 | 500 | Ba6Ta8Ga26 | 21.443 | 24 | −213836.16536 | −0.001 | 0.0047 |
| Our DFT code | r2scan+rvv10 | 500 | Ba6Ta8Ga26 | 21.443 | 36 | −213836.18077 | −0.011 | 0.0274 |
| Our DFT code | r2scan+rvv10 | 500 | Ba6Ta8Ga26 | 21.443 | 31 | −213836.16281 | 0.012 | 0.0004 |
| Our DFT code | r2scan+rvv10 | 500 | Ba6Ta8Ga26 | 21.658 | 31 | −213836.12526 | −0.738 | 0.0011 |
| Our DFT code | r2scan+rvv10 | 500 | Ba6Ta8Ga26 | 21.658 | 31 | −213836.13713 | −0.612 | 0.0018 |
| Our DFT code | r2scan+rvv10 | 500 | Ba6Ta8Ga26 | 21.658 | 31 | −213836.13690 | −0.549 | 0.0020 |
| Our DFT code | r2scan+rvv10 | 500 | Ba6Ta8Ga26 | 21.444 | 31 | −213836.16295 | −0.000 | 0.0012 |
| Our DFT code | r2scan+rvv10 | 500 | Ba6Ta8Ga26 | 21.447 | 31 | −213835.93943 | 0.086 | 0.0018 |
| Our DFT code | r2scan+rvv10 | 500 | Ba6Ta8Ga26 | 21.487 | 31 | −213835.94343 | −0.009 | 0.0020 |
| Our DFT code | r2scan+rvv10 | 500 | Ba6Ta8Ga26 | 21.483 | 31 | −213835.94346 | 0.000 | 0.0012 |
| Our DFT code | r2scan+rvv10 | 500 | Ba6Ta8Ga26 | 21.534 | 31 | −213835.89760 | −0.118 | 0.0013 |
| Our DFT code | r2scan+rvv10 | 500 | Ba6Ta8Ga26 | 21.484 | 31 | −213835.95606 | −0.072 | 0.0007 |
| Our DFT code | r2scan+rvv10 | 500 | Ba6Ta8Ga26 | 21.457 | 31 | −213835.95644 | 0.000 | 0.0020 |
| Our DFT code | r2scan+rvv10 | 500 | Ba6Ta8Ga26 | 21.464 | 31 | −213836.08515 | −0.021 | 0.0014 |
| Our DFT code | r2scan+rvv10 | 500 | Ba6Ta8Ga26 | 21.456 | 31 | −213836.08516 | 0.001 | 0.0021 |
| Our DFT code | r2scan+rvv10 | 500 | Ba6Ta8Ga26 | 21.509 | 31 | −213835.73010 | 0.168 | 0.0021 |
| Our DFT code | r2scan+rvv10 | 500 | Ba6Ta8Ga26 | 21.559 | 31 | −213835.73445 | −0.013 | 0.0004 |
| Our DFT code | r2scan+rvv10 | 500 | Ba6Ta8Ga26 | 21.555 | 31 | −213835.73451 | −0.002 | 0.0018 |
| Our DFT code | r2scan+rvv10 | 500 | Ba6Ta8Ga26 | 21.469 | 31 | −213836.02201 | −0.004 | 0.0020 |
| Our DFT code | r2scan+rvv10 | 500 | Ba6Ta8Ga26 | 21.501 | 31 | −213835.81544 | 0.023 | 0.0007 |
| Our DFT code | r2scan+rvv10 | 500 | Ba6Ta8Ga26 | 21.509 | 31 | −213835.81563 | −0.001 | 0.0010 |
